# A search for the first reaction for F1-1: Er3Bi8Sb

Its self-consistent runs, the preliminary ones and those for corrections included. Energies and band edges depend on the cutoff and k-points, and different programs and functionals share no zero
| Program | Functional | Cutoff (eV) | Cell | Å³/atom | k-points | Energy (eV) | Pressure (GPa) | Largest force (eV/Å) |
| --- | --- | --- | --- | --- | --- | --- | --- | --- |
| VASP | r2scan+rvv10 (spin, 4f in the core) | 500 | Bi2Er3Sb1 | 29.958 | 7 | −249.05694 |  | 0.0378 |
| VASP | r2scan+rvv10 (4f in the core) | 600 | Bi2Er3Sb1 | 29.609 | 10 | −248.98572 | −0.036 | 0.0053 |
| VASP | r2scan+rvv10 (spin, 4f in the core) | 500 | Bi2Er3Sb1 | 29.609 | 19 | −248.99784 |  | 0.0073 |
| VASP | r2scan+rvv10 (4f in the core) | 500 | Bi2Er3Sb1 | 29.609 | 19 | −248.99785 |  | 0.0073 |
| VASP | r2scan+rvv10 (4f in the core) | 600 | Bi2Er3Sb1 | 29.609 | 31 | −248.99803 | −0.026 | 0.0020 |
| VASP | r2scan+rvv10 (spin, 4f in the core) | 500 | Er1Bi1 | 30.488 | 8 | −93.61970 |  | 0.0000 |
| VASP | r2scan+rvv10 (4f in the core) | 600 | Er1Bi1 | 30.141 | 20 | −93.66383 | −0.021 | 0.0000 |
| VASP | r2scan+rvv10 (spin, 4f in the core) | 500 | Er1Bi1 | 30.141 | 35 | −93.65984 |  | 0.0000 |
| VASP | r2scan+rvv10 (4f in the core) | 500 | Er1Bi1 | 30.141 | 35 | −93.65984 |  | 0.0000 |
| VASP | r2scan+rvv10 (4f in the core) | 600 | Er1Bi1 | 30.141 | 72 | −93.66587 | −0.040 | 0.0000 |
| VASP | r2scan+rvv10 (spin, 4f in the core) | 500 | Er5Sb4Bi1 | 29.444 | 5 | −340.25155 |  | 0.0893 |
| VASP | r2scan+rvv10 (4f in the core) | 600 | Er5Sb4Bi1 | 28.896 | 5 | −340.28909 | 0.014 | 0.0176 |
| VASP | r2scan+rvv10 (spin, 4f in the core) | 500 | Er5Sb4Bi1 | 28.896 | 14 | −340.37995 |  | 0.0302 |
| VASP | r2scan+rvv10 (4f in the core) | 500 | Er5Sb4Bi1 | 28.896 | 14 | −340.37995 |  | 0.0311 |
| VASP | r2scan+rvv10 (4f in the core) | 600 | Er5Sb4Bi1 | 28.896 | 24 | −340.35257 | −0.043 | 0.0106 |
| VASP | r2scan+rvv10 (spin, 4f in the core) | 500 | Bi1Er3Sb2 | 29.564 | 7 | −217.06347 |  | 0.0416 |
| VASP | r2scan+rvv10 (4f in the core) | 600 | Bi1Er3Sb2 | 29.068 | 10 | −216.99474 | 0.002 | 0.0042 |
| VASP | r2scan+rvv10 (spin, 4f in the core) | 500 | Bi1Er3Sb2 | 29.068 | 19 | −217.00798 |  | 0.0073 |
| VASP | r2scan+rvv10 (4f in the core) | 500 | Bi1Er3Sb2 | 29.068 | 19 | −217.00798 |  | 0.0074 |
| VASP | r2scan+rvv10 (4f in the core) | 600 | Bi1Er3Sb2 | 29.068 | 31 | −217.00690 | 0.011 | 0.0025 |
| VASP | r2scan+rvv10 (spin, 4f in the core) | 500 | Sb5Bi1Er6 | 29.317 | 9 | −402.10386 |  | 0.0382 |
| VASP | r2scan+rvv10 (4f in the core) | 600 | Sb5Bi1Er6 | 28.767 | 10 | −402.07844 | 0.006 | 0.0062 |
| VASP | r2scan+rvv10 (spin, 4f in the core) | 500 | Sb5Bi1Er6 | 28.767 | 30 | −402.00353 |  | 0.0051 |
| VASP | r2scan+rvv10 (4f in the core) | 500 | Sb5Bi1Er6 | 28.767 | 30 | −402.00353 |  | 0.0047 |
| VASP | r2scan+rvv10 (4f in the core) | 600 | Sb5Bi1Er6 | 28.767 | 46 | −402.02012 | 0.119 | 0.0071 |
| VASP | r2scan+rvv10 (spin) | 500 | N4 | 22.291 | 15 | −36.05273 |  | 0.8849 |
| VASP | r2scan+rvv10 | 600 | N4 | 20.298 | 9 | −36.10098 | 0.019 | 0.0264 |
| VASP | r2scan+rvv10 | 600 | N4 | 20.013 | 9 | −36.10137 | 0.050 | 0.0315 |
| VASP | r2scan+rvv10 | 600 | N4 | 20.013 | 39 | −36.10162 | −0.013 | 0.0309 |
| VASP | r2scan+rvv10 (spin) | 500 | B13N2 | 7.187 | 10 | −116.72579 |  | 0.3907 |
| VASP | r2scan+rvv10 (spin) | 600 | B13N2 | 7.146 | 13 | −116.71691 | 0.136 | 0.0187 |
| VASP | r2scan+rvv10 | 500 | B13N2 | 7.146 | 32 | −116.57106 |  | 0.3437 |
| VASP | r2scan+rvv10 (spin) | 500 | B13N2 | 7.146 | 32 | −116.71895 |  | 0.0412 |
| VASP | r2scan+rvv10 (spin) | 500 | B26N4 | 7.146 | 16 | −233.28538 |  | 0.0975 |
| VASP | r2scan+rvv10 (spin) | 500 | B26N4 | 7.146 | 34 | −233.40208 |  | 0.3579 |
| VASP | r2scan+rvv10 (spin) | 600 | B26N4 | 7.146 | 14 | −233.56621 | 0.058 | 0.0306 |
| VASP | r2scan+rvv10 (spin) | 600 | B26N4 | 7.146 | 69 | −233.55191 | 0.095 | 0.0632 |
| VASP | r2scan+rvv10 (spin) | 500 | B2N2 | 9.171 | 20 | −38.22223 |  | 0.0000 |
| VASP | r2scan+rvv10 | 600 | B2N2 | 8.800 | 16 | −38.23280 | 0.007 | 0.0000 |
| VASP | r2scan+rvv10 | 600 | B2N2 | 8.800 | 57 | −38.23323 | −0.026 | 0.0000 |
| VASP | r2scan+rvv10 (spin) | 500 | B2N2 | 10.471 | 20 | −38.15974 |  | 0.0000 |
| VASP | r2scan+rvv10 | 600 | B2N2 | 8.850 | 16 | −38.22950 | 0.027 | 0.0000 |
| VASP | r2scan+rvv10 | 600 | B2N2 | 8.825 | 16 | −38.23059 | 0.005 | 0.0000 |
| VASP | r2scan+rvv10 | 600 | B2N2 | 8.825 | 57 | −38.23120 | −0.048 | 0.0000 |
| VASP | r2scan+rvv10 (spin) | 500 | B2N2 | 10.213 | 20 | −38.17038 |  | 0.0000 |
| VASP | r2scan+rvv10 | 600 | B2N2 | 8.904 | 16 | −38.22236 | −0.058 | 0.0000 |
| VASP | r2scan+rvv10 | 600 | B2N2 | 8.901 | 16 | −38.22238 | −0.000 | 0.0000 |
| VASP | r2scan+rvv10 | 600 | B2N2 | 8.901 | 57 | −38.22259 | −0.044 | 0.0000 |
| VASP | r2scan+rvv10 (spin, 4f in the core) | 500 | Er6B6N12 | 10.800 | 6 | −395.56924 |  | 0.0820 |
| VASP | r2scan+rvv10 (4f in the core) | 600 | Er6B6N12 | 10.629 | 6 | −395.62628 | 0.009 | 0.0020 |
| VASP | r2scan+rvv10 (4f in the core) | 600 | Er6B6N12 | 10.629 | 14 | −395.62872 | 0.008 | 0.0014 |
